# More states and competing phases in DFT: CoRe6Au

DFT here is VASP in r²SCAN+rVV10.

Re3Au, as DFT relaxed it:
P3m1; a 2.774, b 2.774, c 36.549, α 90.0, β 90.0, γ 120.0
Re 1c 0.667 0.333 0.228
Re 1a 0.000 0.000 0.171
Re 1a 0.000 0.000 0.291
Re 1c 0.667 0.333 0.350
Re 1c 0.667 0.333 0.472
Re 1a 0.000 0.000 0.412
Re 1a 0.000 0.000 0.533
Re 1c 0.667 0.333 0.593
Re 1c 0.667 0.333 0.714
Re 1a 0.000 0.000 0.655
Re 1c 0.667 0.333 0.834
Re 1a 0.000 0.000 0.777
Au 1a 0.000 0.000 0.037
Au 1c 0.667 0.333 0.105
Au 1b 0.333 0.667 0.968
Au 1a 0.000 0.000 0.900
Re has 12 neighbours at 2.63–2.88 Å; Au has 12 neighbours at 2.77–2.99 Å.

The relaxation of Re3Au on the coarser k-mesh, printed by the script:
step   energy/eV  volume/Å³  force/(eV/Å)  pressure/GPa  cycles
   1  -843.30511    243.052        0.3502        -0.923      42
   2  -843.33233    242.953        0.0506         0.737      20
   3  -843.33497    243.574        0.0455        -0.005      19
   4   -843.3351    243.555        0.0068        -0.046      22

VASP's OSZICAR for Re3Au, on the final 14×14×1 k-mesh:
DAV:  10    -0.847597493356E+03    0.76148E+00   -0.18053E+00 49008   0.427E+00    0.346E+02
DAV:  11    -0.847742713705E+03   -0.14522E+00   -0.36804E-01 51144   0.161E+00    0.346E+02
DAV:  12    -0.847972389277E+03   -0.22968E+00   -0.18980E-01 50224   0.123E+00    0.347E+02
DAV:  13    -0.852696108404E+03   -0.47237E+01   -0.57017E+00 46168   0.121E+01    0.296E+02
DAV:  14    -0.852604098683E+03    0.92010E-01   -0.48906E+00 47824   0.710E+00    0.248E+02
DAV:  15    -0.852039197617E+03    0.56490E+00   -0.10643E+00 47192   0.420E+00    0.220E+02
DAV:  16    -0.850034849888E+03    0.20043E+01   -0.21178E+00 48880   0.413E+00    0.192E+02
DAV:  17    -0.848978083170E+03    0.10568E+01   -0.27168E+00 48320   0.592E+00    0.152E+02
DAV:  18    -0.847615527071E+03    0.13626E+01   -0.19328E+00 47992   0.577E+00    0.122E+02
DAV:  19    -0.848132409133E+03   -0.51688E+00   -0.28290E-01 49584   0.218E+00    0.131E+02
DAV:  20    -0.846893303002E+03    0.12391E+01   -0.45073E-01 49944   0.208E+00    0.120E+02
DAV:  21    -0.846050805157E+03    0.84250E+00   -0.54208E+00 47616   0.103E+01    0.764E+01
DAV:  22    -0.845044793845E+03    0.10060E+01   -0.20304E+00 47120   0.545E+00    0.812E+01
DAV:  23    -0.845217769450E+03   -0.17298E+00   -0.44563E-01 47712   0.235E+00    0.882E+01
DAV:  24    -0.844957534961E+03    0.26023E+00   -0.16056E+00 47832   0.434E+00    0.853E+01
DAV:  25    -0.845989021122E+03   -0.10315E+01   -0.28047E+00 45976   0.619E+00    0.134E+02
DAV:  26    -0.845593797762E+03    0.39522E+00   -0.52331E+00 44568   0.611E+00    0.129E+02
DAV:  27    -0.844661980201E+03    0.93182E+00   -0.13493E+00 46816   0.470E+00    0.108E+02
DAV:  28    -0.844360449329E+03    0.30153E+00   -0.78531E-01 46516   0.384E+00    0.867E+01
DAV:  29    -0.843921629832E+03    0.43882E+00   -0.14477E+00 45864   0.456E+00    0.776E+01
DAV:  30    -0.843937398273E+03   -0.15768E-01   -0.35316E-01 51800   0.236E+00    0.790E+01
DAV:  31    -0.844157263054E+03   -0.21986E+00   -0.46549E-01 48992   0.235E+00    0.843E+01
DAV:  32    -0.844399803767E+03   -0.24254E+00   -0.22241E-01 46400   0.220E+00    0.990E+01
DAV:  33    -0.844112833486E+03    0.28697E+00   -0.99847E-02 47410   0.125E+00    0.908E+01
DAV:  34    -0.843937869685E+03    0.17496E+00   -0.12067E-01 42176   0.228E+00    0.771E+01
DAV:  35    -0.843752703248E+03    0.18517E+00   -0.12241E-01 52088   0.158E+00    0.680E+01
DAV:  36    -0.843660809887E+03    0.91893E-01   -0.87083E-02 44584   0.166E+00    0.535E+01
DAV:  37    -0.843650889873E+03    0.99200E-02   -0.12699E-02 52504   0.497E-01    0.526E+01
DAV:  38    -0.843559765556E+03    0.91124E-01   -0.27460E-02 43616   0.748E-01    0.437E+01
DAV:  39    -0.843539013688E+03    0.20752E-01   -0.87313E-03 52456   0.469E-01    0.427E+01
DAV:  40    -0.843307819259E+03    0.23119E+00   -0.48458E-01 45544   0.240E+00    0.162E+01
DAV:  41    -0.843340479676E+03   -0.32660E-01   -0.42223E-02 47156   0.119E+00    0.138E+01
DAV:  42    -0.843325242751E+03    0.15237E-01   -0.75997E-02 48176   0.114E+00    0.131E+01
DAV:  43    -0.843330938001E+03   -0.56952E-02   -0.10798E-02 50626   0.437E-01    0.132E+01
DAV:  44    -0.843327436025E+03    0.35020E-02   -0.14681E-03 51480   0.244E-01    0.128E+01
DAV:  45    -0.843312260528E+03    0.15175E-01   -0.95280E-03 42314   0.402E-01    0.946E+00
DAV:  46    -0.843310536321E+03    0.17242E-02   -0.25489E-03 52296   0.207E-01    0.882E+00
DAV:  47    -0.843378235093E+03   -0.67699E-01   -0.33348E-01 44728   0.225E+00    0.108E+01
DAV:  48    -0.843332346762E+03    0.45888E-01   -0.43039E-02 48472   0.115E+00    0.852E+00
DAV:  49    -0.843302956342E+03    0.29390E-01   -0.32196E-02 47872   0.727E-01    0.608E+00
DAV:  50    -0.843291403270E+03    0.11553E-01   -0.27150E-02 46392   0.690E-01    0.384E+00
DAV:  51    -0.843295011645E+03   -0.36084E-02   -0.57451E-03 46848   0.347E-01    0.374E+00
DAV:  52    -0.843290576306E+03    0.44353E-02   -0.24392E-02 41824   0.520E-01    0.303E+00
DAV:  53    -0.843288884174E+03    0.16921E-02   -0.10679E-02 47530   0.606E-01    0.331E+00
DAV:  54    -0.843289223074E+03   -0.33890E-03   -0.22681E-03 47464   0.232E-01    0.321E+00
DAV:  55    -0.843289042949E+03    0.18012E-03   -0.27483E-04 52448   0.933E-02    0.310E+00
DAV:  56    -0.843288577298E+03    0.46565E-03   -0.38825E-04 43296   0.114E-01    0.300E+00
DAV:  57    -0.843288221066E+03    0.35623E-03   -0.92746E-04 42560   0.165E-01    0.215E+00
DAV:  58    -0.843287697755E+03    0.52331E-03   -0.11192E-03 44848   0.213E-01    0.159E+00
DAV:  59    -0.843287408365E+03    0.28939E-03   -0.96739E-04 44440   0.165E-01    0.106E+00
DAV:  60    -0.843287330210E+03    0.78154E-04   -0.38253E-04 48872   0.837E-02    0.795E-01
DAV:  61    -0.843287309331E+03    0.20879E-04   -0.18107E-04 42784   0.649E-02    0.544E-01
DAV:  62    -0.843287359282E+03   -0.49951E-04   -0.63333E-04 44336   0.133E-01    0.698E-01
DAV:  63    -0.843287263518E+03    0.95764E-04   -0.23809E-04 40616   0.945E-02    0.516E-01
DAV:  64    -0.843287272911E+03   -0.93924E-05   -0.42882E-05 35896   0.456E-02    0.473E-01
DAV:  65    -0.843287249562E+03    0.23349E-04   -0.29310E-05 25648   0.379E-02    0.300E-01
DAV:  66    -0.843287233146E+03    0.16416E-04   -0.44392E-05 33152   0.341E-02    0.239E-01
DAV:  67    -0.843287233221E+03   -0.75452E-07   -0.59522E-05 40352   0.466E-02    0.167E-01
DAV:  68    -0.843287231538E+03    0.16829E-05   -0.17276E-05 24440   0.294E-02
   1 F= -.84328723E+03 E0= -.84326507E+03  d E =-.443176E-01

Re7Au, as DFT relaxed it:
Pmmn (origin choice 1); a 4.424, b 5.555, c 9.622, α 90.0, β 90.0, γ 90.0
Re 2a 0.000 0.000 0.406
Re 2b 0.000 0.500 0.919
Re 4e 0.500 0.256 0.834
Re 4e 0.500 0.761 0.328
Re 2a 0.000 0.000 0.917
Au 2b 0.000 0.500 0.417
Re has 12 neighbours at 2.66–2.94 Å; Au has 12 neighbours at 2.78–2.81 Å.

The relaxation of Re7Au on the coarser k-mesh, printed by the script:
step   energy/eV  volume/Å³  force/(eV/Å)  pressure/GPa  cycles
   1  -852.01008    236.852        0.2871        -1.094      31
   2  -852.03425    236.463        0.0359         0.068      17
   3  -852.03466    236.528        0.0077         0.021      15
   4  -851.97106    236.528        0.0867        -0.071      31
   5  -851.97375    236.471        0.0149         0.006      15

VASP's OSZICAR for Re7Au, on the final 8×6×4 k-mesh:
       N       E                     dE             d eps       ncg     rms          rms(c)
DAV:   1    -0.874730534552E+03   -0.87473E+03   -0.67705E+01 27664   0.438E+01    0.425E+01
DAV:   2    -0.954113332040E+03   -0.79383E+02   -0.59116E+02 28059   0.685E+01    0.178E+02
DAV:   3    -0.854758608005E+03    0.99355E+02   -0.17267E+02 29507   0.473E+01    0.704E+01
DAV:   4    -0.850221897848E+03    0.45367E+01   -0.62650E+01 27143   0.243E+01    0.918E+01
DAV:   5    -0.852181933946E+03   -0.19600E+01   -0.55712E+00 28744   0.788E+00    0.978E+01
DAV:   6    -0.852293046752E+03   -0.11111E+00   -0.68488E-01 28847   0.383E+00    0.992E+01
DAV:   7    -0.852306179494E+03   -0.13133E-01   -0.51865E-01 26002   0.284E+00    0.101E+02
DAV:   8    -0.852591683108E+03   -0.28550E+00   -0.34512E-01 25269   0.243E+00    0.104E+02
DAV:   9    -0.853296381531E+03   -0.70470E+00   -0.11227E+00 26010   0.490E+00    0.114E+02
DAV:  10    -0.853510787906E+03   -0.21441E+00   -0.18630E-01 30182   0.205E+00    0.120E+02
DAV:  11    -0.854024310913E+03   -0.51352E+00   -0.24368E-01 25611   0.232E+00    0.130E+02
DAV:  12    -0.853676092023E+03    0.34822E+00   -0.29741E+01 23067   0.233E+01    0.110E+02
DAV:  13    -0.856980141052E+03   -0.33040E+01   -0.77947E+00 29696   0.109E+01    0.169E+02
DAV:  14    -0.857502870696E+03   -0.52273E+00   -0.54473E-01 29074   0.254E+00    0.185E+02
DAV:  15    -0.854230919959E+03    0.32720E+01   -0.34947E+00 23568   0.811E+00    0.128E+02
DAV:  16    -0.856299158938E+03   -0.20682E+01   -0.17472E+00 26862   0.636E+00    0.163E+02
DAV:  17    -0.853125425050E+03    0.31737E+01   -0.42828E+00 23019   0.885E+00    0.928E+01
DAV:  18    -0.852220916411E+03    0.90451E+00   -0.25970E+00 28574   0.653E+00    0.531E+01
DAV:  19    -0.852030960621E+03    0.18996E+00   -0.19435E+00 24442   0.588E+00    0.529E+01
DAV:  20    -0.852068474668E+03   -0.37514E-01   -0.18311E-01 31977   0.197E+00    0.430E+01
DAV:  21    -0.852045961019E+03    0.22514E-01   -0.70049E-02 24523   0.120E+00    0.332E+01
DAV:  22    -0.852087728693E+03   -0.41768E-01   -0.53025E-01 24577   0.309E+00    0.285E+01
DAV:  23    -0.852098782063E+03   -0.11053E-01   -0.72300E-02 31233   0.980E-01    0.233E+01
DAV:  24    -0.852010180773E+03    0.88601E-01   -0.19600E-01 22750   0.178E+00    0.115E+01
DAV:  25    -0.851998402543E+03    0.11778E-01   -0.71350E-02 30350   0.103E+00    0.957E+00
DAV:  26    -0.851996692035E+03    0.17105E-02   -0.12149E-02 26667   0.357E-01    0.667E+00
DAV:  27    -0.851996386390E+03    0.30564E-03   -0.94169E-03 24676   0.364E-01    0.618E+00
DAV:  28    -0.851996578377E+03   -0.19199E-03   -0.10909E-03 31080   0.132E-01    0.533E+00
DAV:  29    -0.851996304703E+03    0.27367E-03   -0.60644E-04 23078   0.101E-01    0.356E+00
DAV:  30    -0.851996213543E+03    0.91160E-04   -0.32058E-04 30135   0.872E-02    0.238E+00
DAV:  31    -0.851996445040E+03   -0.23150E-03   -0.61649E-04 23122   0.974E-02    0.178E+00
DAV:  32    -0.851996428378E+03    0.16663E-04   -0.90130E-05 25907   0.471E-02    0.108E+00
DAV:  33    -0.851996248790E+03    0.17959E-03   -0.34439E-04 25242   0.800E-02    0.637E-01
DAV:  34    -0.851996236979E+03    0.11811E-04   -0.11451E-04 26004   0.394E-02    0.563E-01
DAV:  35    -0.851996250105E+03   -0.13126E-04   -0.22115E-05 16645   0.232E-02    0.447E-01
DAV:  36    -0.851996229999E+03    0.20106E-04   -0.19135E-05 16510   0.271E-02    0.288E-01
DAV:  37    -0.851996225051E+03    0.49486E-05   -0.11500E-05 13563   0.197E-02    0.176E-01
DAV:  38    -0.851996223056E+03    0.19949E-05   -0.56680E-06 11253   0.242E-02
   1 F= -.85199622E+03 E0= -.85197375E+03  d E =-.449478E-01

Co2Re7Au, as DFT relaxed it:
Pm; a 4.706, b 4.340, c 13.695, α 90.0, β 90.1, γ 90.0
Co 1a 0.345 0.000 0.112
Co 1a 0.331 0.000 0.499
Co 1b 0.671 0.500 0.698
Co 1b 0.669 0.500 0.307
Re 1b 0.665 0.500 0.891
Re 1b 0.168 0.500 0.599
Re 1a 0.829 0.000 0.404
Re 1b 0.663 0.500 0.501
Re 1b 0.177 0.500 0.794
Re 1a 0.334 0.000 0.305
Re 1a 0.825 0.000 0.208
Re 1b 0.662 0.500 0.116
Re 1b 0.166 0.500 0.401
Re 1a 0.344 0.000 0.890
Re 1a 0.831 0.000 0.598
Re 1b 0.182 0.500 0.208
Re 1a 0.341 0.000 0.692
Re 1a 0.829 0.000 0.795
Au 1b 0.182 0.500 0.004
Au 1a 0.828 0.000 0.005
Co has 12 neighbours at 2.61–3.04 Å; Re has 11 or 12 neighbours at 2.58–3.08 Å; Au has 12 neighbours at 2.71–2.90 Å.

The relaxation of Co2Re7Au on the coarser k-mesh, printed by the script:
step   energy/eV  volume/Å³  force/(eV/Å)  pressure/GPa  cycles
   1  -906.85389    280.282        0.5116        -1.579       5
   2  -906.90006    279.368         0.097         0.291      19
   3   -906.9017    279.579         0.029         0.085      21
   4  -906.90193    279.667         0.006         0.196      23
   5  -906.90113    280.076        0.0469        -0.494      22
   6  -906.90193     279.77        0.0139        -0.217      21
   7  -906.90203    279.718        0.0029        -0.031      27

VASP's OSZICAR for Co2Re7Au, on the final 8×7×3 k-mesh:
       N       E                     dE             d eps       ncg     rms          rms(c)
DAV:   1     0.886062262461E+04    0.88606E+04   -0.17345E+05 69970   0.394E+03
DAV:   2     0.103871508944E+04   -0.78219E+04   -0.74454E+04 73330   0.139E+03
DAV:   3    -0.738113543107E+03   -0.17768E+04   -0.16962E+04 81370   0.882E+02
DAV:   4    -0.101242402400E+04   -0.27431E+03   -0.24765E+03 81055   0.403E+02
DAV:   5    -0.108268088438E+04   -0.70257E+02   -0.63660E+02 81400   0.234E+02
DAV:   6    -0.110870472885E+04   -0.26024E+02   -0.24078E+02 81380   0.150E+02    0.336E+02
DAV:   7    -0.925833774507E+03    0.18287E+03   -0.29636E+02 74670   0.343E+02    0.150E+02
DAV:   8    -0.977859277613E+03   -0.52026E+02   -0.31954E+02 69920   0.628E+02    0.174E+02
DAV:   9    -0.907022445010E+03    0.70837E+02   -0.14930E+02 75435   0.190E+02    0.391E+01
DAV:  10    -0.904269535326E+03    0.27529E+01   -0.36547E+01 81390   0.114E+02    0.283E+01
DAV:  11    -0.905893878667E+03   -0.16243E+01   -0.14247E+01 81220   0.347E+01    0.162E+01
DAV:  12    -0.906264726399E+03   -0.37085E+00   -0.47962E+00 80110   0.196E+01    0.154E+01
DAV:  13    -0.906690550658E+03   -0.42582E+00   -0.24505E+00 77905   0.184E+01    0.150E+01
DAV:  14    -0.907161199096E+03   -0.47065E+00   -0.20186E+00 78100   0.269E+01    0.153E+01
DAV:  15    -0.907053238242E+03    0.10796E+00   -0.15508E+00 77900   0.221E+01    0.112E+01
DAV:  16    -0.906983446616E+03    0.69792E-01   -0.84527E-01 77640   0.135E+01    0.731E+00
DAV:  17    -0.906938421311E+03    0.45025E-01   -0.41191E-01 81200   0.952E+00    0.523E+00
DAV:  18    -0.906939053217E+03   -0.63191E-03   -0.16243E-01 81400   0.479E+00    0.408E+00
DAV:  19    -0.906945076372E+03   -0.60232E-02   -0.11453E-01 78960   0.483E+00    0.356E+00
DAV:  20    -0.906933173875E+03    0.11902E-01   -0.66750E-02 80290   0.402E+00    0.267E+00
DAV:  21    -0.906942283270E+03   -0.91094E-02   -0.54874E-02 81220   0.259E+00    0.195E+00
DAV:  22    -0.906954440006E+03   -0.12157E-01   -0.43558E-02 79660   0.316E+00    0.136E+00
DAV:  23    -0.906962804523E+03   -0.83645E-02   -0.22575E-02 80575   0.192E+00    0.125E+00
DAV:  24    -0.906964948870E+03   -0.21443E-02   -0.10084E-02 80340   0.111E+00    0.116E+00
DAV:  25    -0.906968405381E+03   -0.34565E-02   -0.97460E-03 80620   0.135E+00    0.116E+00
DAV:  26    -0.906969915925E+03   -0.15105E-02   -0.77455E-03 80940   0.129E+00    0.101E+00
DAV:  27    -0.906970863259E+03   -0.94733E-03   -0.13692E-02 77405   0.180E+00    0.656E-01
DAV:  28    -0.906973177727E+03   -0.23145E-02   -0.10296E-02 80800   0.153E+00    0.508E-01
DAV:  29    -0.906974478849E+03   -0.13011E-02   -0.58164E-03 81240   0.109E+00    0.466E-01
DAV:  30    -0.906975462051E+03   -0.98320E-03   -0.34537E-03 75100   0.717E-01    0.498E-01
DAV:  31    -0.906976339014E+03   -0.87696E-03   -0.54707E-03 78240   0.121E+00    0.448E-01
DAV:  32    -0.906976935935E+03   -0.59692E-03   -0.63949E-03 77920   0.136E+00    0.362E-01
DAV:  33    -0.906977434045E+03   -0.49811E-03   -0.60447E-03 79010   0.129E+00    0.253E-01
DAV:  34    -0.906977779075E+03   -0.34503E-03   -0.45622E-03 79150   0.103E+00    0.111E-01
DAV:  35    -0.906977753724E+03    0.25351E-04   -0.22735E-03 76890   0.895E-01    0.179E-01
DAV:  36    -0.906977884833E+03   -0.13111E-03   -0.48386E-04 58940   0.234E-01    0.140E-01
DAV:  37    -0.906977999458E+03   -0.11462E-03   -0.58709E-04 59180   0.362E-01    0.117E-01
DAV:  38    -0.906978121348E+03   -0.12189E-03   -0.95728E-04 64390   0.578E-01    0.743E-02
DAV:  39    -0.906978172937E+03   -0.51589E-04   -0.83425E-04 68200   0.484E-01    0.461E-02
DAV:  40    -0.906978190357E+03   -0.17419E-04   -0.21201E-04 52380   0.206E-01    0.582E-02
DAV:  41    -0.906978203845E+03   -0.13489E-04   -0.23026E-04 55520   0.259E-01    0.889E-02
DAV:  42    -0.906978212355E+03   -0.85095E-05   -0.52772E-05 41050   0.616E-02    0.931E-02
DAV:  43    -0.906978213763E+03   -0.14083E-05   -0.16006E-05 33730   0.415E-02
   1 F= -.90697821E+03 E0= -.90694543E+03  d E =-.655604E-01  mag=    -3.5910
